# A search for hops corrected by DFT for F1-1: K3AgSe2O6

Its self-consistent runs
| Program | Functional | Cutoff (eV) | Cell | Å³/atom | k-points | Energy (eV) | Pressure (GPa) | Largest force (eV/Å) |
| --- | --- | --- | --- | --- | --- | --- | --- | --- |
| VASP | r2scan+rvv10 (charge -1) | 600 | K11Ag4Se8O24 | 17.959 | 1 | −476.02815 | 1.374 | 0.2057 |
| VASP | r2scan+rvv10 (charge -1) | 600 | K11Ag4Se8O24 | 17.959 | 1 | −476.07408 | 1.072 | 0.0658 |
| VASP | r2scan+rvv10 (charge -1) | 600 | K11Ag4Se8O24 | 17.959 | 1 | −476.00181 | 1.512 | 0.2034 |
| VASP | r2scan+rvv10 (charge -1) | 600 | K11Ag4Se8O24 | 17.959 | 1 | −476.05321 | 1.146 | 0.0802 |
| VASP | r2scan+rvv10 (charge -1) | 600 | K11Ag4Se8O24 | 17.959 | 1 | −475.97361 | 1.353 | 0.2490 |
| VASP | r2scan+rvv10 (charge -1) | 600 | K11Ag4Se8O24 | 17.959 | 1 | −476.01967 | 1.038 | 0.0558 |
| VASP | r2scan+rvv10 (charge -1) | 600 | K11Ag4Se8O24 | 17.959 | 1 | −475.66768 | 1.494 | 0.3637 |
| VASP | r2scan+rvv10 (charge -1) | 600 | K11Ag4Se8O24 | 17.959 | 1 | −475.72435 | 1.159 | 0.1308 |
| VASP | r2scan+rvv10 (charge -1) | 600 | K11Ag4Se8O24 | 17.959 | 1 | −475.71473 | 1.476 | 0.2817 |
| VASP | r2scan+rvv10 (charge -1) | 600 | K11Ag4Se8O24 | 17.959 | 1 | −475.76395 | 1.195 | 0.0575 |
| VASP | r2scan+rvv10 (charge -1) | 600 | K11Ag4Se8O24 | 17.959 | 1 | −475.64149 | 1.638 | 0.3648 |
| VASP | r2scan+rvv10 (charge -1) | 600 | K11Ag4Se8O24 | 17.959 | 1 | −475.70100 | 1.264 | 0.0749 |
| VASP | r2scan+rvv10 (charge -1) | 600 | K11Ag4Se8O24 | 17.959 | 1 | −475.70395 | 1.271 | 0.0832 |
| VASP | r2scan+rvv10 (charge -1) | 600 | K11Ag4Se8O24 | 17.959 | 1 | −475.63158 | 1.676 | 0.2769 |
| VASP | r2scan+rvv10 (charge -1) | 600 | K11Ag4Se8O24 | 17.959 | 1 | −475.69689 | 1.342 | 0.0739 |
